# Local structure and the atoms' vibrations: MnSn4HN3, polymorph F3

The nominal charges in MnSn4HN3 are Mn +2, Sn +2, H -1 and N -3.

Local structure and the atoms' vibrations of polymorph F3: near contacts, from the learned potential's harmonic phonons
Polymorph F3 is an ensemble of orderings, and the values are those of ordering F3-4 (P1, 54 atoms) alone. It stands for 73% of the weight at 300 K, which is its own and that of any other orderings that weren't calculated and are assigned to it. It is periodic, so disorder among the sites isn't included.
| Pair | Contacts in the primitive cell | Mean length (Å) | Static variance (Å²) | Thermal σ² at 20 K (Å²) | At 300 K | Range of lengths (Å) | Range of σ² at 300 K |
| --- | --- | --- | --- | --- | --- | --- | --- |
| H–N | 6 | 1.029 | 0.0000 | 0.0054 | 0.0054 | 1.027 to 1.030 | 0.0054 to 0.0054 |
| Sn–H | 25 | 2.809 | 0.0303 | 0.0162 | 0.0242 | 2.522 to 3.095 | 0.0157 to 0.0384 |
| Mn–N | 21 | 2.092 | 0.0015 | 0.0034 | 0.0047 | 2.013 to 2.138 | 0.0040 to 0.0053 |
| Sn–N | 45 | 2.134 | 0.0045 | 0.0027 | 0.0037 | 2.019 to 2.241 | 0.0025 to 0.0055 |

The atoms' vibrations in ordering F3-4, where β is the reduced partition function ratio for a nominal isotope one unit heavier than the element's mean mass
| Element | Kinetic energy at 300 K (meV) | Mean force constant (N/m) | 1000 ln β per mass unit at 300 K | At 600 K |
| --- | --- | --- | --- | --- |
| H | 150.41 | 232 | 2150.37 | 850.56 |
| N | 57.52 | 274 | 48.32 | 13.86 |
| Mn | 42.12 | 152 | 2.31 | 0.60 |
| Sn | 40.38 | 158 | 0.52 | 0.13 |

Limits and warnings
The motion is harmonic, so the peaks are symmetric. These values have no error bar of their own.
With the force constants interpolated between the supercell's own wave vectors, ordering F3-4 has imaginary modes down to 0.54i THz, which are left out of any sum that meets them. At q = (0, 1/2, 0) in the conventional cell's reciprocal axes, interpolation gives 0.54i THz, and a supercell that holds that wave vector gives 0.52i THz. So the structure may distort when cold, and values that hang on the lowest modes are unsure.
The potential has no spins, so magnetic order, its heat capacity and its coupling to the lattice are left out.
With the force constants interpolated between the supercell's own wave vectors, ordering F3-12 has imaginary modes down to 0.36i THz, which are left out of any sum that meets them. At q = (−1/21, −3/7, −8/21) in the conventional cell's reciprocal axes, interpolation gives 0.36i THz, and a supercell that holds that wave vector gives 0.34i THz. So the structure may distort when cold, and values that hang on the lowest modes are unsure.
In ordering F3-4 41% of the rms force at 100 K isn't harmonic, so its values at that temperature and above are rough.
In ordering F3-12 40% of the rms force at 100 K isn't harmonic, so its values at that temperature and above are rough.
No separate long-range electric term is added to the phonons, so the splitting of longitudinal from transverse optical modes is missing at Γ and rough near it.
The Sn–H shell has no clear end, as the next distance after 3.095 Å is 3.283 Å.
A shell ends at the widest gap in its distances that begins within 1.35 times the shortest. For loose contacts a small change of structure can move that end far, so their counts and means can't be compared between polymorphs. The Sn–H contacts stop at 3.095 Å, and the next is at 3.283 Å.
Hydrogen's ln β is rough, since it is first order in a mass that doubles.

Wall time and hardware
The phonons, the pair distributions and the neutron spectra together, in the learned potential, for ordering F3-4 (54 atoms in the cell): 85 s on one H100 and 20 CPU cores, both shared with up to five other calculations.
The phonons, the pair distributions and the neutron spectra together, in the learned potential, for ordering F3-12 (54 atoms in the cell): 90 s on one H100 and 20 CPU cores, both shared with up to five other calculations.
